# Thermal expansion and heat capacity: SrVPo3, polymorph S29

The nominal charges in SrVPo3 are Sr +2, V +4 and Po -2.

Thermal expansion and heat capacity of polymorph S29, from harmonic phonons in PET-MAD
| At 300 K | Value | Error bar | The bar covers |
| --- | --- | --- | --- |
| Volume expansion, first order (10⁻⁶/K) | 57.2 | ±2.4 | supercell, mesh and strain; the two theories |
| Volume expansion, quasi-harmonic over volume (10⁻⁶/K) | 56.7 | ±1.2 | the two theories; the fit's range |
| Grüneisen parameter, αBV/Cv | 1.48 | ±0.06 | supercell, mesh and strain; the two theories |
| Cp (J/(K mol of atoms)) | 24.93 | ±0.08 | supercell, mesh and strain; the expansion's bar |
| Vibrational entropy (J/(K mol of atoms)) | 49.52 | ±0.15 | supercell, mesh and strain |
| Static bulk modulus (GPa) | 32.2 | ±0.1 | supercell, mesh and strain |
| Bulk modulus, quasi-harmonic over volume (GPa) | 30.4 | ±0.4 | the fit's range |
| Cp (J/(g K)) | 0.163 | ±0.001 | supercell, mesh and strain; the expansion's bar |
| Debye temperature of the hot limit, from the mean square frequency (K) | 214 | not calculated | nothing |

Linear expansion of S29 at 300 K, to first order (10⁻⁶/K)
| Run | Along a | Along b | Along c | Least principal value | Middle | Greatest |
| --- | --- | --- | --- | --- | --- | --- |
| Main | 18.9 | 11.1 | 26.9 | 10.7 | 18.9 | 27.6 |
| Repeated with other settings | 18.7 | 14.5 | 25.9 | 14.4 | 18.8 | 26.4 |

Against temperature
| T (K) | Volume expansion, first order (10⁻⁶/K) | Volume expansion, quasi-harmonic over volume (10⁻⁶/K) | Cp, first order (J/(g K)) | Bulk modulus, quasi-harmonic over volume (GPa) |
| --- | --- | --- | --- | --- |
| 100 | 52.3 | 50.8 | 0.137 | 31.8 |
| 200 | 56.3 | 55.3 | 0.157 | 31.1 |
| 300 | 57.2 | 56.7 | 0.163 | 30.4 |
| 400 | 57.5 | none | 0.166 | none |
| 600 | 57.7 | none | 0.170 | none |
| 900 | 57.8 | none | 0.175 | none |

Sources of the error bar on the first-order volume expansion of S29, added in quadrature
| Source | Arithmetic | Change (10⁻⁶/K) |
| --- | --- | --- |
| supercell, mesh and strain | 59.58 − 57.17 | 2.41 |
| the two theories | 56.73 − 57.17 | −0.44 |

Limits and warnings
No bar covers anharmonicity beyond the quasi-harmonic level or the functional's error.
For these phonons DFT's structure of S29 was relaxed afresh in PET-MAD, which changed it by −0.5% in volume and up to 0.40 Å in an atom's place. The phonons are those of the result, which can differ from the search's structure too.
With the force constants interpolated between the supercell's own wave vectors, S29 has imaginary modes down to 0.41i THz, which are left out of any sum that meets them. At q = (0, 1/2, 1/2) in the conventional cell's reciprocal axes, interpolation gives 0.41i THz, and a supercell that holds that wave vector gives 0.52 THz. So that mode is an artefact of the interpolation. False softness tends to overstate the atoms' thermal motion, and makes other values that hang on the lowest modes less sure.
The potential has no spins, so magnetic order, its heat capacity and its coupling to the lattice are left out.
In S29 44% of the rms force at 600 K isn't harmonic, so its values at that temperature and above are rough.
For V in S29 42% of the rms force isn't harmonic at 300 K, so that element's motion is rough from there.
No separate long-range electric term is added to the phonons, so the splitting of longitudinal from transverse optical modes is missing at Γ and rough near it.
Values above room temperature assume that the phase survives. The electrons' heat capacity is left out.

Potential
The potential here is PET-MAD (pet-mad-s v1.6.0), an open one that learned r²SCAN and covers these elements. It has no spin–orbit coupling, and no bar covers that. Po is given a mass of 208.98, and the heat and damage of radioactive decay are left out.

Wall time and hardware
The relaxation and the phonons at rest, under strain and at each volume, with their tests, in PET-MAD, for S29 (60 atoms in the cell): 1,135 s on 60 CPU cores, of which the potential used 32.
